# Thermodynamic integration for F1-1: CsAlSnAs2

Its self-consistent runs, the preliminary ones and those for corrections included. Energies and band edges depend on the cutoff and k-points, and different programs and functionals share no zero
| Program | Functional | Cutoff (eV) | Cell | Å³/atom | k-points | Energy (eV) | Pressure (GPa) | Largest force (eV/Å) |
| --- | --- | --- | --- | --- | --- | --- | --- | --- |
| VASP | r2scan+rvv10 | 600 | Cs4Al4Sn4As8 | 30.432 | 17 | −354.39595 | −0.073 | 0.0300 |
| VASP | r2scan+rvv10 | 600 | Cs8Al8Sn8As16 | 34.115 | 4 | −689.86843 | −0.334 | 3.0521 |
| VASP | r2scan+rvv10 | 600 | Cs8Al8Sn8As16 | 32.914 | 4 | −699.01965 | 0.163 | 3.3850 |
| VASP | r2scan+rvv10 | 600 | Cs8Al8Sn8As16 | 42.574 | 4 | −679.03174 | −1.204 | 3.0053 |
| VASP | r2scan+rvv10 | 600 | Cs8Al8Sn8As16 | 30.586 | 4 | −707.12842 | −0.073 | 1.4903 |
| VASP | r2scan+rvv10 | 600 | Cs8Al8Sn8As16 | 40.494 | 4 | −679.08866 | 0.483 | 8.7120 |
| VASP | r2scan+rvv10 | 600 | Cs8Al8Sn8As16 | 39.773 | 4 | −683.48364 | −1.278 | 2.9268 |
| VASP | r2scan+rvv10 | 600 | Cs8Al8Sn8As16 | 34.085 | 4 | −699.26004 | −1.153 | 3.1552 |
| VASP | r2scan+rvv10 | 600 | Cs8Al8Sn8As16 | 31.586 | 4 | −702.84700 | 0.436 | 3.7343 |
| VASP | r2scan+rvv10 | 600 | Cs8Al8Sn8As16 | 45.111 | 4 | −682.69790 | −1.141 | 2.7362 |
| VASP | r2scan+rvv10 | 600 | Cs8Al8Sn8As16 | 31.772 | 4 | −704.07662 | 0.117 | 2.5761 |
| VASP | r2scan+rvv10 | 600 | Cs8Al8Sn8As16 | 31.220 | 4 | −706.35672 | −0.149 | 1.7778 |
| VASP | r2scan+rvv10 | 600 | Cs8Al8Sn8As16 | 30.804 | 4 | −704.99512 | 0.233 | 2.1334 |
| VASP | r2scan+rvv10 | 600 | Cs8Al8Sn8As16 | 60.397 | 4 | −673.36103 | −0.267 | 3.5382 |
